# Excerpts of the magnetic runs: K5Mn5Se3Br9 (part 3 of 5)

These runs are our DFT code's, and start from VASP's structure. Unless another functional is named they are based on r²SCAN, with a Hubbard U where the polymorph has one.

The nominal charges in K5Mn5Se3Br9 are K +1, Mn +2, Se -2 and Br -1.

Peaks in that Monte Carlo, polymorph S12
spins  peak of m's variance (K)  maximum of smoothed C (K)  its height (k_B a spin)
200    17.5                      5.54                       1.19
1120   17.27                     4.47                       1.18
3600   18.01                     4.8                        1.21
peak of m's variance for 8 sets of couplings drawn from the fit's errors, each cooled through half as many temperatures, 200 spins (K): 11.27, 17.7, 6.89, 35.05, 8.16, 18.78, 9.58, 22.16
their standard deviation (K): 9.41
m at the lowest temperature (2 K), from the smallest cell to the largest: 0.801, 0.791, 0.794
the largest cell's strongest wavevector at the 24 temperatures below the peak: 0 0 0.5 at 24
its highest m there: 0.794

Our DFT code, high-frequency dielectric tensor by linear response in HSE06, polymorph S12, and the hybrid's share of exact exchange
  3.700    0.001    0.000
  0.001    3.373   -0.062
  0.000   -0.062    3.379
3 / trace = 3 / 10.452 = 0.287
Our DFT code warned that the k-mesh looks too coarse for this response.

On the structure relaxed in r2SCAN+EpsX+D4, polymorph S12 (44 atoms, Pm, 28.265 Å³ an atom). The gaps are between the points of a coarse k-mesh, and so are upper limits
method and order                E (eV)         gap (eV)  net moment (μB)  moments (μB)
r2SCAN+EpsX+D4, lowest order    -137649.16527  3.844     0.0              Mn |m| 4.44 to 4.60
r2SCAN+EpsX+D4, parallel spins  -137648.71671  3.222     50.0             Mn |m| 4.47 to 4.62 Se +0.11,+0.05,+0.08,+0.11,+0.05,+0.08
HSE06+D4, lowest order          -137392.83894  2.335     0.0              Mn |m| 4.36 to 4.55

The lowest order's own cell after that relaxation, and its moments over 0.3 μB, polymorph S12
a =   4.0092  -0.0009  -0.0010  (Å; length 4.009)
b =   0.0019  12.3354  -0.0007  (Å; length 12.335)
c =   0.0083   2.8441  25.1471  (Å; length 25.307)
element  fractional position   moment (μB)
Mn       0.0232 0.4285 0.1722  +4.44
Mn       0.0229 0.2871 0.3738  -4.55
Mn       0.0238 0.1188 0.2805  +4.58
Mn       0.5236 0.4764 0.2698  -4.52
Mn       0.0231 0.0256 0.4138  +4.61
Mn       0.0232 0.4285 0.6722  -4.44
Mn       0.0229 0.2871 0.8738  +4.55
Mn       0.0238 0.1188 0.7805  -4.58
Mn       0.5236 0.4764 0.7699  +4.52
Mn       0.0231 0.0256 0.9138  -4.61

Starting structure, polymorph S135, as r²SCAN+rVV10 relaxed it
atoms  volume (Å³ an atom)
22     30.843

Our DFT code, linear response in r²SCAN+U, polymorph S135, in a first state, with U in = Mn 4.0 eV, cell repeated 2×1×1
Crystal: 44 atoms, lattice volume = 1357.092 Å³
Mn (atom 5 and its equivalents): n₀ = 5.2152, χ₀ = -0.0655 eV⁻¹, χ = -0.0545 eV⁻¹, U = 3.070 eV
Mn (atom 6 and its equivalents): n₀ = 5.1867, χ₀ = -0.0510 eV⁻¹, χ = -0.0451 eV⁻¹, U = 2.567 eV
Mn (atom 7 and its equivalents): n₀ = 5.2173, χ₀ = -0.0644 eV⁻¹, χ = -0.0541 eV⁻¹, U = 2.956 eV
Mn (atom 8 and its equivalents): n₀ = 5.2157, χ₀ = -0.0629 eV⁻¹, χ = -0.0529 eV⁻¹, U = 3.018 eV
Mn (atom 9 and its equivalents): n₀ = 5.1913, χ₀ = -0.0541 eV⁻¹, χ = -0.0474 eV⁻¹, U = 2.619 eV

Our DFT code, linear response in r²SCAN+U, polymorph S135, in the lowest state of the search below, with U in = Mn 2.85 eV, cell repeated 2×1×1
Crystal: 44 atoms, lattice volume = 1357.092 Å³
Mn (atom 5 and its equivalents): n₀ = 5.2435, χ₀ = -0.0786 eV⁻¹, χ = -0.0628 eV⁻¹, U = 3.185 eV
Mn (atom 6 and its equivalents): n₀ = 5.2102, χ₀ = -0.0604 eV⁻¹, χ = -0.0519 eV⁻¹, U = 2.726 eV
Mn (atom 7 and its equivalents): n₀ = 5.2458, χ₀ = -0.0771 eV⁻¹, χ = -0.0623 eV⁻¹, U = 3.071 eV
Mn (atom 8 and its equivalents): n₀ = 5.2439, χ₀ = -0.0753 eV⁻¹, χ = -0.0609 eV⁻¹, U = 3.135 eV
Mn (atom 9 and its equivalents): n₀ = 5.2161, χ₀ = -0.0645 eV⁻¹, χ = -0.0547 eV⁻¹, U = 2.776 eV

U by element, polymorph S135. The U used comes from the state before the last search, as the mean over that element's sites, and the last column is how far it moves when recalculated in that search's lowest state
element  U used (eV)  from             change (eV)
Mn       2.85         linear response  0.13

Occupation-matrix control in r²SCAN+U, polymorph S135, Mn with 5 electrons: 5 of 5 starts converged (the shell has 1 high-spin filling), and the lowest 5 are listed
start                        above lowest (eV an ion)  gap (eV)  moments (μB)
↑ z2 xz yz x2-y2 xy, ↓ none  0.0000                    2.44      Mn |m| 4.44 to 4.56
↑ xz yz x2-y2 xy, ↓ x2-y2    0.0000                    2.44      Mn |m| 4.44 to 4.56
↑ yz x2-y2 xy, ↓ x2-y2 xy    0.0000                    2.44      Mn |m| 4.44 to 4.56
↑ xz x2-y2 xy, ↓ x2-y2 xy    0.0000                    2.44      Mn |m| 4.44 to 4.56
↑ xz yz x2-y2 xy, ↓ xy       0.3933                    1.41      Mn |m| 2.83 to 4.56

Our DFT code, U-ramping in r²SCAN+U, polymorph S135 (some columns)
ramp step   1: up U = 0.0000 eV  F+E_penalty+E_count = -68833.88676372 eV  (n_scf = 21, accepted)
ramp step   2: up U = 0.2500 eV  F+E_penalty+E_count = -68833.68187568 eV  (n_scf = 11, accepted)
ramp step   3: up U = 0.5000 eV  F+E_penalty+E_count = -68833.48196758 eV  (n_scf = 11, accepted)
ramp step   4: up U = 1.0000 eV  F+E_penalty+E_count = -68833.09664017 eV  (n_scf = 12, accepted)
ramp step   5: up U = 1.5000 eV  F+E_penalty+E_count = -68832.72989827 eV  (n_scf = 12, accepted)
ramp step   6: up U = 2.2500 eV  F+E_penalty+E_count = -68832.21276574 eV  (n_scf = 12, accepted)
ramp step   7: up U = 2.8500 eV  F+E_penalty+E_count = -68831.82590173 eV  (n_scf = 12, accepted)

The routes to the ground state at that U, polymorph S135. Each is named for its start, which the run is free to leave. The fillings tried have the nominal charge's count of electrons, or one within an electron of it. Where none of them beat the state that the search began with, an element's lowest filling is that state's
route                          E (eV)        gap (eV)  moments (μB)
lowest of all                  -68831.94709  2.896     Mn +4.42,+4.54,-4.44,-4.44,+4.49
each element's lowest filling  -68831.8259   2.437     Mn +4.44,+4.56,+4.47,+4.45,+4.51
Our code's search              -68831.94709  2.896     Mn +4.42,+4.54,-4.44,-4.44,+4.49
U-ramping                      -68831.8259   2.438     Mn +4.44,+4.56,+4.47,+4.45,+4.51

The state that goes on, after relaxation of the cell and atoms in r²SCAN+U+D4, polymorph S135
state      atoms  volume (Å³ an atom)  space group  E (eV)        gap (eV)  moments (μB)
filling 1  22     31.716               Cm           -68833.65369  2.382     Mn +4.48,+4.58,+4.50,+4.49,+4.54

The primitive cell to which the supercells and wavevectors below refer, and its spins, polymorph S135
a =   4.2297  -0.0009  -0.0005  (Å; length 4.230)
b =   2.1161  10.9884   0.0133  (Å; length 11.190)
c =   2.1150  -2.4156  15.0090  (Å; length 15.349)
element  fractional position   moment (μB)
Mn       0.6512 0.7942 0.2214  +4.48
Mn       0.3298 0.2280 0.4303  +4.58
Mn       0.0115 0.9035 0.3910  +4.50
Mn       0.6743 0.0512 0.9174  +4.49
Mn       0.0180 0.3408 0.9429  +4.54

Collinear spin orders in r²SCAN+U, polymorph S135: the lowest 14 of 51, each against parallel spins in its own supercell (rows of the matrix on the primitive cell)
supercell    spins       above parallel (meV a primitive cell)  gap (eV)
101/011/002  uudddudduu  -110.458                               2.89
101/010/002  uudududddu  -110.455                               2.90
101/010/002  uudddudduu  -110.426                               2.89
101/011/002  uudududddu  -110.418                               2.90
101/011/002  uudduuddud  -110.238                               2.89
100/010/001  uuddu       -97.504                                2.82
100/020/001  uddudduudu  -97.438                                2.90
101/011/002  uuuddddduu  -97.326                                3.10
101/011/002  uuududddud  -97.094                                3.09
101/011/002  uuddudduud  -96.863                                3.09
100/010/001  udddu       -95.945                                2.87
100/020/001  uududddudu  -95.912                                2.92
100/011/002  uuddudduud  -95.865                                2.91
101/011/002  ududududud  -95.649                                3.03

The order that is called the lowest from here on, polymorph S135
uudududddu in 101/010/002
It lies 0.003 meV a primitive cell above uudddudduu in 101/011/002, and is taken because a near-tie goes to the earlier supercell in a fixed list, and to parallel spins.

Heisenberg fit, E = −Σ J s·s′ over pairs of unit spins within 8.25 Å, polymorph S135: 51 orders, rms energy 79.608 meV, rms miss of an order that is left out 2.452 meV
pair   distance (Å)  pairs a cell  J (meV)         error (meV)
Mn–Mn  3.40–3.40     2             -20.032         0.313
Mn–Mn  3.79–3.79     2             -2.026          0.276
Mn–Mn  4.11–4.11     2             -1.258          0.247
Mn–Mn  4.23–4.23     5             -4.351          0.065
Mn–Mn  5.29–5.29     1             -1.324          0.312
Mn–Mn  5.78–5.78     1             -1.092          0.293
Mn–Mn  6.01–6.01     1             -0.023          0.283
Mn–Mn  6.78–6.78     2             -0.212          0.145
Mn–Mn  6.88–6.88     2             not determined
Mn–Mn  7.08–7.09     2             not determined
Mn–Mn  7.16–7.17     2             -0.086          0.128
Mn–Mn  7.26–7.26     2             not determined
Mn–Mn  7.35–7.35     2             -0.070          0.119
Mn–Mn  7.54–7.54     1             not determined
Mn–Mn  7.70–7.71     3             not determined
Mn–Mn  7.73–7.73     1             not determined
Mn–Mn  7.88–7.88     1             not determined
Mn–Mn  7.91–7.91     3             not determined
Mn–Mn  7.99–7.99     2             not determined
Mn–Mn  8.15–8.16     2             not determined
Mn–Mn  8.22–8.22     2             not determined

Our DFT code, HSE06, polymorph S135, the lowest order, run in supercell 101/010/002
Crystal: 44 atoms, lattice volume = 1395.521 Å³
Magnetization: 0.0000 μB (231.0000 up, 231.0000 down)
Absolute magnetization: 49.2090 μB (∫|ρ↑−ρ↓|, with the PAW one-centre terms)
E sigma→0 (E₀):  -137383.838487 eV

Our DFT code, HSE06, polymorph S135, a rival (uudddudduu in 101/010/002), run in supercell 101/010/002
Crystal: 44 atoms, lattice volume = 1395.521 Å³
Magnetization: 0.0000 μB (231.0000 up, 231.0000 down)
Absolute magnetization: 49.2064 μB (∫|ρ↑−ρ↓|, with the PAW one-centre terms)
E sigma→0 (E₀):  -137383.838696 eV




The lowest order after its own relaxation in r²SCAN+U+D4, polymorph S135. A supercell has its own k-mesh, so this energy doesn't compare with the primitive cell's
state         atoms  volume (Å³ an atom)  space group  E (eV)         gap (eV)  moments (μB)
lowest order  44     31.597               Cm           -137667.57278  2.938     Mn |m| 4.44 to 4.57



Our DFT code, the lowest of the runs with spin–orbit coupling, polymorph S135. Fully relativistic potentials give this energy a zero of its own.
Magnetization: |M| = 0.0001 μB,  M = (+0.0000, -0.0000, +0.0001) μB
E sigma→0 (E₀):  -137566.527907 eV
--- Hubbard shell moments (per corrected site; Tr N in electrons; μ in μ_B) ---
  shell 0 (Mn): Tr N=5.2556  μ_S=(+4.2057, -2.0688, +0.3152)  μ_L=(+0.0064, -0.0039, +0.0001)  μ=(+4.2121, -2.0727, +0.3153)
  shell 1 (Mn): Tr N=5.2083  μ_S=(+4.2684, -2.0996, +0.3199)  μ_L=(+0.0064, -0.0025, +0.0010)  μ=(+4.2747, -2.1021, +0.3209)
  shell 2 (Mn): Tr N=5.2593  μ_S=(-4.2054, +2.0688, -0.3151)  μ_L=(-0.0080, +0.0036, -0.0004)  μ=(-4.2134, +2.0724, -0.3155)
  shell 3 (Mn): Tr N=5.2454  μ_S=(+4.2216, -2.0765, +0.3165)  μ_L=(+0.0059, -0.0041, +0.0015)  μ=(+4.2275, -2.0807, +0.3180)
  shell 4 (Mn): Tr N=5.2142  μ_S=(-4.2577, +2.0945, -0.3190)  μ_L=(-0.0067, +0.0023, +0.0003)  μ=(-4.2645, +2.0968, -0.3188)
  (the other shells' lines are left out)



Our DFT code, high-frequency dielectric tensor by linear response in HSE06, polymorph S135, and the hybrid's share of exact exchange
  3.264   -0.000   -0.006
 -0.000    3.115    0.011
 -0.006    0.011    3.035
3 / trace = 3 / 9.415 = 0.319
Our DFT code warned that the k-mesh looks too coarse for this response.

On the structure relaxed in r2SCAN+EpsX+D4, polymorph S135 (44 atoms, Cm, 31.207 Å³ an atom). The gaps are between the points of a coarse k-mesh, and so are upper limits
method and order                E (eV)         gap (eV)  net moment (μB)  moments (μB)
r2SCAN+EpsX+D4, lowest order    -137646.53614  4.828     0.0              Mn |m| 4.47 to 4.59
r2SCAN+EpsX+D4, parallel spins  -137646.18007  4.27      50.0             Mn |m| 4.50 to 4.61
HSE06+D4, lowest order          -137392.35803  3.325     0.0              Mn |m| 4.38 to 4.53

The lowest order's own cell after that relaxation, and its moments over 0.3 μB, polymorph S135
a =   8.3817   0.0029  -0.0016  (Å; length 8.382)
b =  -2.1026 -10.9793  -0.0232  (Å; length 11.179)
c =   2.0977   2.3997 -14.9171  (Å; length 15.254)
element  fractional position   moment (μB)
Mn       0.4351 0.1999 0.7757  +4.47
Mn       0.3796 0.7721 0.5680  +4.59
Mn       0.2008 0.1014 0.6149  -4.49
Mn       0.7943 0.9482 0.0834  +4.48
Mn       0.4820 0.6614 0.0565  -4.54
Mn       0.9352 0.1997 0.7756  +4.47
Mn       0.8796 0.7718 0.5676  -4.59
Mn       0.7005 0.1014 0.6150  -4.49
Mn       0.2945 0.9485 0.0832  -4.48
Mn       0.9821 0.6613 0.0564  +4.54

Starting structure, polymorph S14, as r²SCAN+rVV10 relaxed it
atoms  volume (Å³ an atom)
22     29.266

Our DFT code, linear response in r²SCAN+U, polymorph S14, in a first state, with U in = Mn 4.0 eV, cell repeated 2×1×1
Crystal: 44 atoms, lattice volume = 1287.715 Å³
Mn (atom 5 and its equivalents): n₀ = 5.2014, χ₀ = -0.0633 eV⁻¹, χ = -0.0533 eV⁻¹, U = 2.954 eV
Mn (atom 6 and its equivalents): n₀ = 5.1894, χ₀ = -0.0515 eV⁻¹, χ = -0.0454 eV⁻¹, U = 2.599 eV
Mn (atom 7 and its equivalents): n₀ = 5.2104, χ₀ = -0.0630 eV⁻¹, χ = -0.0532 eV⁻¹, U = 2.908 eV
Mn (atom 8 and its equivalents): n₀ = 5.1816, χ₀ = -0.0495 eV⁻¹, χ = -0.0440 eV⁻¹, U = 2.497 eV
Mn (atom 9 and its equivalents): n₀ = 5.2058, χ₀ = -0.0598 eV⁻¹, χ = -0.0508 eV⁻¹, U = 2.965 eV

Our DFT code, linear response in r²SCAN+U, polymorph S14, in the lowest state of the search below, with U in = Mn 2.78 eV, cell repeated 2×1×1
Crystal: 44 atoms, lattice volume = 1287.715 Å³
Mn (atom 5 and its equivalents): n₀ = 5.2307, χ₀ = -0.0773 eV⁻¹, χ = -0.0624 eV⁻¹, U = 3.084 eV
Mn (atom 6 and its equivalents): n₀ = 5.2148, χ₀ = -0.0617 eV⁻¹, χ = -0.0527 eV⁻¹, U = 2.767 eV
Mn (atom 7 and its equivalents): n₀ = 5.2403, χ₀ = -0.0766 eV⁻¹, χ = -0.0621 eV⁻¹, U = 3.035 eV
Mn (atom 8 and its equivalents): n₀ = 5.2066, χ₀ = -0.0594 eV⁻¹, χ = -0.0512 eV⁻¹, U = 2.671 eV
Mn (atom 9 and its equivalents): n₀ = 5.2345, χ₀ = -0.0723 eV⁻¹, χ = -0.0591 eV⁻¹, U = 3.089 eV

U by element, polymorph S14. The U used comes from the state before the last search, as the mean over that element's sites, and the last column is how far it moves when recalculated in that search's lowest state
element  U used (eV)  from             change (eV)
Mn       2.78         linear response  0.15

Occupation-matrix control in r²SCAN+U, polymorph S14, Mn with 5 electrons: 5 of 5 starts converged (the shell has 1 high-spin filling), and the lowest 5 are listed
start                        above lowest (eV an ion)  gap (eV)  moments (μB)
↑ z2 xz yz x2-y2 xy, ↓ none  0.0000                    2.05      Mn |m| 4.46 to 4.60
↑ xz yz x2-y2 xy, ↓ xy       0.0000                    2.05      Mn |m| 4.46 to 4.60
↑ xz yz x2-y2 xy, ↓ yz       1.1597                    1.09      Mn |m| 2.81 to 4.47
↑ xz yz xy, ↓ yz xy          2.4163                    2.10      Mn |m| 0.90 to 0.96
↑ xz yz xy, ↓ xz xy          2.4163                    2.10      Mn |m| 0.89 to 0.96

Our DFT code, U-ramping in r²SCAN+U, polymorph S14 (some columns)
ramp step   1: up U = 0.0000 eV  F+E_penalty+E_count = -68833.84374138 eV  (n_scf = 21, accepted)
ramp step   2: up U = 0.2500 eV  F+E_penalty+E_count = -68833.64758162 eV  (n_scf = 11, accepted)
ramp step   3: up U = 0.5000 eV  F+E_penalty+E_count = -68833.45617942 eV  (n_scf = 11, accepted)
ramp step   4: up U = 1.0000 eV  F+E_penalty+E_count = -68833.08723087 eV  (n_scf = 12, accepted)
ramp step   5: up U = 1.5000 eV  F+E_penalty+E_count = -68832.73607606 eV  (n_scf = 12, accepted)
ramp step   6: up U = 2.2500 eV  F+E_penalty+E_count = -68832.24096096 eV  (n_scf = 12, accepted)
ramp step   7: up U = 2.7800 eV  F+E_penalty+E_count = -68831.91270340 eV  (n_scf = 11, accepted)

The routes to the ground state at that U, polymorph S14. Each is named for its start, which the run is free to leave. The fillings tried have the nominal charge's count of electrons, or one within an electron of it. Where none of them beat the state that the search began with, an element's lowest filling is that state's
route                          E (eV)        gap (eV)  moments (μB)
lowest of all                  -68832.03582  2.565     Mn +4.45,+4.56,-4.45,+4.59,-4.44
each element's lowest filling  -68831.9127   2.052     Mn +4.49,+4.57,+4.48,+4.60,+4.46
Our code's search              -68832.03582  2.565     Mn +4.45,+4.56,-4.45,+4.59,-4.44
U-ramping                      -68831.9127   2.053     Mn +4.49,+4.57,+4.48,+4.60,+4.46

Unlike fillings after relaxation of the cell and atoms in r²SCAN+U+D4, polymorph S14. The spin orders are calculated on filling 1
state      atoms  volume (Å³ an atom)  space group  E (eV)        gap (eV)  moments (μB)
filling 1  22     30.34                Cm           -68833.88013  1.985     Mn +4.51,+4.59,+4.51,+4.62,+4.50
filling 2  22     29.747               P1           -68828.05405  1.122     Mn +2.80,+2.85,+4.47,+2.86,+4.49

The same in HSE06+D4, polymorph S14
state      E (eV)        gap (eV)  moments (μB)
filling 1  -68695.96629  2.449     Mn +4.48,+4.57,+4.48,+4.60,+4.47
filling 2  -68690.52473  1.637     Mn +2.79,+2.84,+4.44,+2.84,+4.46

The primitive cell to which the supercells and wavevectors below refer, and its spins, polymorph S14
a =   0.0000  -4.1953   0.0000  (Å; length 4.195)
b = -12.5700   2.0976  -0.0262  (Å; length 12.744)
c =   4.1066   0.0000 -12.6488  (Å; length 13.299)
element  fractional position   moment (μB)
Mn       0.8174 0.6356 0.2397  +4.51
Mn       0.0372 0.0752 0.4054  +4.59
Mn       0.3963 0.7934 0.4316  +4.51
Mn       0.6438 0.2883 0.9841  +4.62
Mn       0.2865 0.5739 0.9625  +4.50

Collinear spin orders in r²SCAN+U, polymorph S14: the lowest 14 of 45, each against parallel spins in its own supercell (rows of the matrix on the primitive cell)
supercell    spins       above parallel (meV a primitive cell)  gap (eV)
101/010/002  uudududddu  -108.079                               2.58
101/010/002  uuduuudddd  -108.005                               2.58
100/010/002  uuddudduud  -107.685                               2.60
100/010/001  uudud       -107.641                               2.51
100/010/001  uuddd       -105.209                               2.63
100/010/002  uuduuddudd  -105.186                               2.65
101/010/002  uudududddd  -103.576                               2.62
100/010/001  uddud       -101.394                               2.63
100/010/002  uddduduuud  -101.366                               2.65
100/010/002  udduuduudd  -98.690                                2.65
101/010/002  uduudduddu  -98.585                                2.81
100/010/001  udddd       -98.513                                2.53
101/010/002  udduuduudd  -98.506                                2.81
101/010/002  uduuududdd  -98.384                                2.80

The order that is called the lowest from here on, polymorph S14
uudududddu in 101/010/002

Heisenberg fit, E = −Σ J s·s′ over pairs of unit spins within 8.25 Å, polymorph S14: 45 orders, rms energy 81.180 meV, rms miss of an order that is left out 3.571 meV
pair   distance (Å)  pairs a cell  J (meV)         error (meV)
Mn–Mn  3.43–3.43     2             -19.348         0.383
Mn–Mn  4.10–4.10     2             -4.159          0.317
Mn–Mn  4.20–4.20     5             -4.097          0.106
Mn–Mn  4.22–4.22     2             -1.599          0.323
Mn–Mn  4.24–4.24     2             -1.109          0.323
Mn–Mn  4.64–4.64     1             -0.947          0.513
Mn–Mn  5.28–5.28     1             0.270           0.476
Mn–Mn  6.00–6.00     1             -0.323          0.392
Mn–Mn  6.25–6.25     2             -0.041          0.238
Mn–Mn  6.75–6.75     2             -0.115          0.203
Mn–Mn  6.85–6.85     2             not determined
Mn–Mn  7.21–7.22     4             not determined
Mn–Mn  7.28–7.29     4             not determined
Mn–Mn  7.32–7.32     2             not determined
Mn–Mn  7.49–7.49     2             not determined
Mn–Mn  7.55–7.55     2             not determined
Mn–Mn  7.63–7.63     2             not determined
Mn–Mn  8.04–8.04     1             not determined
Mn–Mn  8.10–8.10     1             not determined

Our DFT code, HSE06, polymorph S14, the lowest order, run in supercell 101/010/002
Crystal: 44 atoms, lattice volume = 1334.967 Å³
Magnetization: 0.0000 μB (231.0000 up, 231.0000 down)
Absolute magnetization: 49.1449 μB (∫|ρ↑−ρ↓|, with the PAW one-centre terms)
E sigma→0 (E₀):  -137383.693579 eV

Our DFT code, HSE06, polymorph S14, a rival (uuduuudddd in 101/010/002), run in supercell 101/010/002
Crystal: 44 atoms, lattice volume = 1334.967 Å³
Magnetization: 0.0000 μB (231.0000 up, 231.0000 down)
Absolute magnetization: 49.1541 μB (∫|ρ↑−ρ↓|, with the PAW one-centre terms)
E sigma→0 (E₀):  -137383.693226 eV

That rival above the lowest order, polymorph S14. It is the closest among the orders that fit one supercell with the lowest, kept their moments before the hybrid and differ from it in the fitted pairs' alignments. The hybrid's difference is rounded to a hundredth of a meV
functional  meV a primitive cell
r²SCAN+U    0.074
HSE06       0.180

Classical Monte Carlo on the fitted couplings, without anisotropy, polymorph S14. Those that aren't determined keep the damped fit's own values. The order parameter m is the root of the spins' share in their strongest wavevector, and the other columns are the largest cell's. χ is from the net moment's mean square with nothing subtracted, so in a cell with a net moment it grows with the cell
T (K)  m, 400 spins  m, 1120 spins  m, 3240 spins  C (k_B a spin)  χ (μB/T a spin)  net moment / saturation  wavevector
2      0.449         0.295          0.224          0.95            0.646            0.009                    0.5 0 0.167
5.07   0.387         0.271          0.190          0.99            0.296            0.010                    0 0.333 0
6.73   0.366         0.254          0.172          0.99            0.233            0.009                    0 0.333 0
8.93   0.352         0.234          0.149          1.08            0.136            0.009                    0 0.167 0.5
11.1   0.319         0.215          0.141          0.89            0.0764           0.007                    0 0.333 0.833

Peaks in that Monte Carlo, polymorph S14
spins  peak of m's variance (K)  maximum of smoothed C (K)  its height (k_B a spin)
400    6.28                      8.93                       1.12
1120   4.62                      6.73                       1.12
3240   5.02                      4.4                        1.11
peak of m's variance for 8 sets of couplings drawn from the fit's errors, each cooled through half as many temperatures, 400 spins (K): 10.56, 5.04, 15.94, 5.4, 4.98, 6.19, 6.6, 5.23
their standard deviation (K): 3.87
m at the lowest temperature (2 K), from the smallest cell to the largest: 0.449, 0.295, 0.224
the largest cell's strongest wavevector at the 4 temperatures below the peak: 0.5 0 0.167 at 1; 0 0.333 0.833 at 1; 0 0.167 0.667 at 1; 0 0.5 0.333 at 1
its highest m there: 0.224, too low to establish an order with one wavevector

The lowest order after its own relaxation in r²SCAN+U+D4, polymorph S14. A supercell has its own k-mesh, so this energy doesn't compare with the primitive cell's
state         atoms  volume (Å³ an atom)  space group  E (eV)         gap (eV)  moments (μB)
lowest order  44     30.189               Cm           -137668.01432  2.633     Mn |m| 4.45 to 4.62



Our DFT code, the lowest of the runs with spin–orbit coupling, polymorph S14. Fully relativistic potentials give this energy a zero of its own.
Magnetization: |M| = 0.0005 μB,  M = (-0.0004, -0.0000, -0.0003) μB
E sigma→0 (E₀):  -137566.790966 eV
--- Hubbard shell moments (per corrected site; Tr N in electrons; μ in μ_B) ---
  shell 0 (Mn): Tr N=5.2501  μ_S=(-2.6904, -0.0441, +3.8587)  μ_L=(-0.0054, -0.0001, +0.0068)  μ=(-2.6959, -0.0442, +3.8655)
  shell 1 (Mn): Tr N=5.2118  μ_S=(-2.7245, -0.0448, +3.9077)  μ_L=(-0.0035, -0.0001, +0.0069)  μ=(-2.7281, -0.0449, +3.9145)
  shell 2 (Mn): Tr N=5.2541  μ_S=(+2.6901, +0.0442, -3.8586)  μ_L=(+0.0049, +0.0001, -0.0062)  μ=(+2.6949, +0.0443, -3.8647)
  shell 3 (Mn): Tr N=5.2027  μ_S=(-2.7316, -0.0449, +3.9180)  μ_L=(-0.0037, -0.0000, +0.0064)  μ=(-2.7352, -0.0450, +3.9244)
  shell 4 (Mn): Tr N=5.2396  μ_S=(+2.7008, +0.0444, -3.8737)  μ_L=(+0.0033, +0.0001, -0.0054)  μ=(+2.7041, +0.0444, -3.8791)
  (the other shells' lines are left out)



Our DFT code, high-frequency dielectric tensor by linear response in HSE06, polymorph S14, and the hybrid's share of exact exchange
  3.250    0.017    0.126
  0.017    3.393    0.006
  0.126    0.006    3.160
3 / trace = 3 / 9.802 = 0.306
Our DFT code warned that the k-mesh looks too coarse for this response.

On the structure relaxed in r2SCAN+EpsX+D4, polymorph S14 (44 atoms, Cm, 29.757 Å³ an atom). The gaps are between the points of a coarse k-mesh, and so are upper limits
method and order                E (eV)         gap (eV)  net moment (μB)  moments (μB)
r2SCAN+EpsX+D4, lowest order    -137647.88889  4.454     0.0              Mn |m| 4.47 to 4.63
r2SCAN+EpsX+D4, parallel spins  -137647.54386  3.822     50.0             Mn |m| 4.50 to 4.64
HSE06+D4, lowest order          -137392.64428  3.061     0.0              Mn |m| 4.39 to 4.58

The lowest order's own cell after that relaxation, and its moments over 0.3 μB, polymorph S14
a =   0.0003  -8.3107  -0.0005  (Å; length 8.311)
b =  12.5422  -2.0781   0.0103  (Å; length 12.713)
c =  -4.1133   4.1562  12.5580  (Å; length 13.853)
element  fractional position   moment (μB)
Mn       0.2879 0.3621 0.7567  +4.49
Mn       0.8155 0.9255 0.5946  +4.59
Mn       0.9836 0.2115 0.5739  -4.47
Mn       0.8297 0.7098 0.0144  +4.63
Mn       0.6612 0.4240 0.0342  -4.48
Mn       0.7877 0.3621 0.7569  +4.50
Mn       0.3157 0.9250 0.5944  -4.60
Mn       0.4838 0.2115 0.5738  -4.47
Mn       0.3299 0.7094 0.0143  -4.63
Mn       0.1616 0.4247 0.0354  +4.50

Starting structure, polymorph S16, as r²SCAN+rVV10 relaxed it
atoms  volume (Å³ an atom)
22     28.993

Our DFT code, linear response in r²SCAN+U, polymorph S16, in a first state, with U in = Mn 4.0 eV, cell repeated 2×1×1
Crystal: 44 atoms, lattice volume = 1275.702 Å³
Mn (atom 5 and its equivalents): n₀ = 5.1872, χ₀ = -0.0513 eV⁻¹, χ = -0.0453 eV⁻¹, U = 2.562 eV
Mn (atom 6 and its equivalents): n₀ = 5.2117, χ₀ = -0.0653 eV⁻¹, χ = -0.0542 eV⁻¹, U = 3.114 eV
Mn (atom 7 and its equivalents): n₀ = 5.1880, χ₀ = -0.0495 eV⁻¹, χ = -0.0440 eV⁻¹, U = 2.535 eV
Mn (atom 8 and its equivalents): n₀ = 5.2074, χ₀ = -0.0605 eV⁻¹, χ = -0.0512 eV⁻¹, U = 3.002 eV
Mn (atom 9 and its equivalents): n₀ = 5.2108, χ₀ = -0.0655 eV⁻¹, χ = -0.0544 eV⁻¹, U = 3.112 eV

Our DFT code, linear response in r²SCAN+U, polymorph S16, in the lowest state of the search below, with U in = Mn 2.87 eV, cell repeated 2×1×1
Crystal: 44 atoms, lattice volume = 1275.702 Å³
Mn (atom 5 and its equivalents): n₀ = 5.2106, χ₀ = -0.0606 eV⁻¹, χ = -0.0520 eV⁻¹, U = 2.721 eV
Mn (atom 6 and its equivalents): n₀ = 5.2397, χ₀ = -0.0783 eV⁻¹, χ = -0.0625 eV⁻¹, U = 3.216 eV
Mn (atom 7 and its equivalents): n₀ = 5.2111, χ₀ = -0.0583 eV⁻¹, χ = -0.0504 eV⁻¹, U = 2.695 eV
Mn (atom 8 and its equivalents): n₀ = 5.2343, χ₀ = -0.0723 eV⁻¹, χ = -0.0590 eV⁻¹, U = 3.117 eV
Mn (atom 9 and its equivalents): n₀ = 5.2388, χ₀ = -0.0787 eV⁻¹, χ = -0.0628 eV⁻¹, U = 3.217 eV

U by element, polymorph S16. The U used comes from the state before the last search, as the mean over that element's sites, and the last column is how far it moves when recalculated in that search's lowest state
element  U used (eV)  from             change (eV)
Mn       2.87         linear response  0.12

Occupation-matrix control in r²SCAN+U, polymorph S16, Mn with 5 electrons: 5 of 5 starts converged (the shell has 1 high-spin filling), and the lowest 5 are listed
start                        above lowest (eV an ion)  gap (eV)  moments (μB)
↑ z2 xz yz x2-y2 xy, ↓ none  0.0000                    2.28      Mn |m| 4.44 to 4.57
↑ xz yz x2-y2 xy, ↓ xy       0.0000                    2.28      Mn |m| 4.44 to 4.57
↑ xz yz x2-y2 xy, ↓ yz       0.0000                    2.28      Mn |m| 4.44 to 4.57
↑ xz yz xy, ↓ xz xy          2.3385                    1.53      Mn |m| 0.87 to 2.78
↑ xz yz xy, ↓ yz xy          2.3407                    1.73      Mn |m| 0.90 to 2.78

Our DFT code, U-ramping in r²SCAN+U, polymorph S16 (some columns)
ramp step   1: up U = 0.0000 eV  F+E_penalty+E_count = -68833.93050481 eV  (n_scf = 21, accepted)
ramp step   2: up U = 0.2500 eV  F+E_penalty+E_count = -68833.72883866 eV  (n_scf = 11, accepted)
ramp step   3: up U = 0.5000 eV  F+E_penalty+E_count = -68833.53209584 eV  (n_scf = 11, accepted)
ramp step   4: up U = 1.0000 eV  F+E_penalty+E_count = -68833.15293559 eV  (n_scf = 12, accepted)
ramp step   5: up U = 1.5000 eV  F+E_penalty+E_count = -68832.79215087 eV  (n_scf = 12, accepted)
ramp step   6: up U = 2.2500 eV  F+E_penalty+E_count = -68832.28357375 eV  (n_scf = 12, accepted)
ramp step   7: up U = 2.8700 eV  F+E_penalty+E_count = -68831.89094214 eV  (n_scf = 12, accepted)

The routes to the ground state at that U, polymorph S16. Each is named for its start, which the run is free to leave. The fillings tried have the nominal charge's count of electrons, or one within an electron of it. Where none of them beat the state that the search began with, an element's lowest filling is that state's
route                          E (eV)        gap (eV)  moments (μB)
lowest of all                  -68831.98019  2.868     Mn -4.52,-4.40,+4.56,+4.45,+4.40
each element's lowest filling  -68831.89094  2.283     Mn +4.55,+4.44,+4.57,+4.46,+4.44
Our code's search              -68831.98019  2.868     Mn -4.52,-4.40,+4.56,+4.45,+4.40
U-ramping                      -68831.89094  2.283     Mn +4.55,+4.44,+4.57,+4.46,+4.44

The state that goes on, after relaxation of the cell and atoms in r²SCAN+U+D4, polymorph S16
state      atoms  volume (Å³ an atom)  space group  E (eV)        gap (eV)  moments (μB)
filling 1  22     29.792               Cm           -68833.83983  2.193     Mn +4.57,+4.48,+4.59,+4.50,+4.47

The primitive cell to which the supercells and wavevectors below refer, and its spins, polymorph S16
a =   4.1516   0.0001   0.0004  (Å; length 4.152)
b =  -2.0764   7.1009   0.0080  (Å; length 7.398)
c =   2.0745  -0.4591  22.2322  (Å; length 22.334)
element  fractional position   moment (μB)
Mn       0.9448 0.3180 0.7972  +4.57
Mn       0.9970 0.7067 0.0822  +4.48
Mn       0.0502 0.3008 0.5695  +4.59
Mn       0.4395 0.7460 0.2363  +4.50
Mn       0.3712 0.3401 0.9661  +4.47

Collinear spin orders in r²SCAN+U, polymorph S16: the lowest 14 of 55, each against parallel spins in its own supercell (rows of the matrix on the primitive cell)
supercell    spins       above parallel (meV a primitive cell)  gap (eV)
101/010/002  uuuddddduu  -86.282                                3.04
101/011/002  ududdduduu  -86.235                                3.10
101/011/002  uuuuuddddd  -86.227                                3.04
101/010/002  uduuududdd  -86.211                                3.10
101/010/002  uuuudddddu  -85.485                                3.07
101/011/002  uuududddud  -85.474                                3.07
101/010/002  ududududud  -85.463                                3.12
101/011/002  uduudduddu  -85.400                                3.12
101/010/002  udduuduudd  -83.784                                3.07
101/010/002  uuddddduuu  -83.782                                3.01
101/010/002  uududddudu  -83.058                                3.04
101/011/002  uddudduudu  -82.975                                3.09
101/010/002  uddduduuud  -82.960                                3.09
101/010/002  uuuuuddddd  -81.086                                3.04
